# A search for the whole electrode reaction for F1-1: Zn4Cu5Si2

Its self-consistent runs, the preliminary ones and those for corrections included. Energies and band edges depend on the cutoff and k-points, and different programs and functionals share no zero
| Program | Functional | Cutoff (eV) | Cell | Å³/atom | k-points | Energy (eV) | Pressure (GPa) | Largest force (eV/Å) |
| --- | --- | --- | --- | --- | --- | --- | --- | --- |
| VASP | r2scan+rvv10 (spin) | 500 | Si8Cu30 | 11.723 | 4 | −389.61395 |  | 0.0376 |
| VASP | r2scan+rvv10 | 600 | Si8Cu30 | 11.544 | 4 | −389.44534 | 0.117 | 0.0029 |
| VASP | r2scan+rvv10 (spin) | 500 | Si8Cu30 | 11.544 | 8 | −389.62526 |  | 0.0401 |
| VASP | r2scan+rvv10 | 500 | Si8Cu30 | 11.544 | 8 | −389.62529 |  | 0.0396 |
| VASP | r2scan+rvv10 | 600 | Si8Cu30 | 11.544 | 10 | −389.33447 | −0.016 | 0.0331 |
| VASP | r2scan+rvv10 (spin) | 500 | Zn16Cu10 | 12.811 | 4 | −244.82243 |  | 0.0563 |
| VASP | r2scan+rvv10 | 600 | Zn16Cu10 | 12.660 | 4 | −244.75287 | 0.064 | 0.0014 |
| VASP | r2scan+rvv10 (spin) | 500 | Zn16Cu10 | 12.660 | 10 | −244.57433 |  | 0.0302 |
| VASP | r2scan+rvv10 | 500 | Zn16Cu10 | 12.660 | 10 | −244.57431 |  | 0.0291 |
| VASP | r2scan+rvv10 | 600 | Zn16Cu10 | 12.660 | 16 | −244.63625 | −0.765 | 0.0280 |
| VASP | r2scan+rvv10 (spin) | 500 | Li2Zn2 | 14.240 | 10 | −25.86136 |  | 0.0000 |
| VASP | r2scan+rvv10 | 600 | Li2Zn2 | 14.127 | 10 | −25.86707 | −0.041 | 0.0000 |
| VASP | r2scan+rvv10 (spin) | 500 | Li2Zn2 | 14.127 | 22 | −25.86775 |  | 0.0000 |
| VASP | r2scan+rvv10 | 500 | Li2Zn2 | 14.127 | 22 | −25.86775 |  | 0.0000 |
| VASP | r2scan+rvv10 | 600 | Li2Zn2 | 14.127 | 73 | −25.89588 | −0.266 | 0.0000 |
| VASP | r2scan+rvv10 (spin) | 500 | Li5Cu2Si2 | 12.982 | 12 | −61.22339 |  | 0.1770 |
| VASP | r2scan+rvv10 | 600 | Li5Cu2Si2 | 13.144 | 13 | −61.16020 | 0.065 | 0.0255 |
| VASP | r2scan+rvv10 | 600 | Li5Cu2Si2 | 13.144 | 54 | −61.21219 | −0.021 | 0.0435 |
| VASP | r2scan+rvv10 (spin) | 500 | Li2Zn1Cu3 | 13.658 | 13 | −48.55811 |  | 0.0110 |
| VASP | r2scan+rvv10 | 600 | Li2Zn1Cu3 | 13.602 | 16 | −48.75433 | −0.027 | 0.0115 |
| VASP | r2scan+rvv10 (spin) | 500 | Li2Zn1Cu3 | 13.602 | 44 | −48.76228 |  | 0.0016 |
| VASP | r2scan+rvv10 | 500 | Li2Zn1Cu3 | 13.602 | 44 | −48.76228 |  | 0.0016 |
| VASP | r2scan+rvv10 | 600 | Li2Zn1Cu3 | 13.602 | 65 | −48.74583 | −0.034 | 0.0014 |
| VASP | r2scan+rvv10 (spin) | 500 | Li3Zn2Cu2 | 12.912 | 20 | −50.98148 |  | 0.1279 |
| VASP | r2scan+rvv10 | 600 | Li3Zn2Cu2 | 12.813 | 24 | −51.02007 | 0.072 | 0.0055 |
| VASP | r2scan+rvv10 (spin) | 500 | Li3Zn2Cu2 | 12.813 | 82 | −50.99696 |  | 0.0541 |
| VASP | r2scan+rvv10 | 500 | Li3Zn2Cu2 | 12.813 | 82 | −50.99696 |  | 0.0535 |
| VASP | r2scan+rvv10 | 600 | Li3Zn2Cu2 | 12.813 | 152 | −50.99453 | 0.287 | 0.0399 |
| VASP | r2scan+rvv10 (spin) | 500 | Cu2Li4Si1Zn1 | 12.567 | 12 | −55.93559 |  | 0.0886 |
| VASP | r2scan+rvv10 | 600 | Cu2Li4Si1Zn1 | 12.561 | 16 | −56.09422 | −0.040 | 0.0084 |
| VASP | r2scan+rvv10 (spin) | 500 | Cu2Li4Si1Zn1 | 12.561 | 39 | −56.02834 |  | 0.0836 |
| VASP | r2scan+rvv10 | 500 | Cu2Li4Si1Zn1 | 12.561 | 39 | −56.02834 |  | 0.0844 |
| VASP | r2scan+rvv10 | 600 | Cu2Li4Si1Zn1 | 12.561 | 60 | −56.02512 | 0.224 | 0.0541 |
| VASP | r2scan+rvv10 (spin) | 500 | Li30Si8 | 15.609 | 3 | −200.65384 |  | 0.0386 |
| VASP | r2scan+rvv10 | 600 | Li30Si8 | 15.679 | 4 | −200.87439 | 0.052 | 0.0097 |
| VASP | r2scan+rvv10 | 600 | Li30Si8 | 15.679 | 10 | −200.82317 | −0.058 | 0.0156 |
| VASP | r2scan+rvv10 (spin) | 500 | Zn1Cu1Li2 | 13.069 | 10 | −27.46841 |  | 0.0000 |
| VASP | r2scan+rvv10 (spin) | 600 | Zn1Cu1Li2 | 13.126 | 10 | −27.46931 | 0.010 | 0.0000 |
| VASP | r2scan+rvv10 | 500 | Zn1Cu1Li2 | 13.126 | 22 | −27.54037 |  | 0.0000 |
| VASP | r2scan+rvv10 (spin) | 500 | Zn1Cu1Li2 | 13.126 | 22 | −27.54036 |  | 0.0000 |
| VASP | r2scan+rvv10 (spin) | 500 | Zn1Cu1Li2 | 13.126 | 22 | −27.54037 |  | 0.0000 |
| VASP | r2scan+rvv10 (spin) | 600 | Zn1Cu1Li2 | 13.126 | 84 | −27.53034 | 0.006 | 0.0000 |
| VASP | r2scan+rvv10 (spin) | 600 | Zn1Cu1Li2 | 13.126 | 84 | −27.53034 | 0.001 | 0.0000 |
| VASP | r2scan+rvv10 (spin) | 500 | Zn1Cu5 | 11.780 | 23 | −61.46671 |  | 0.0192 |
| VASP | r2scan+rvv10 | 600 | Zn1Cu5 | 11.576 | 36 | −61.53249 | 0.158 | 0.0021 |
| VASP | r2scan+rvv10 (spin) | 500 | Zn1Cu5 | 11.576 | 112 | −61.56354 |  | 0.0164 |
| VASP | r2scan+rvv10 | 500 | Zn1Cu5 | 11.576 | 112 | −61.56354 |  | 0.0175 |
| VASP | r2scan+rvv10 | 600 | Zn1Cu5 | 11.576 | 186 | −61.51903 | 0.210 | 0.0154 |
| VASP | r2scan+rvv10 (spin) | 500 | Li1Zn2Cu1 | 12.719 | 10 | −32.23714 |  | 0.0000 |
| VASP | r2scan+rvv10 | 600 | Li1Zn2Cu1 | 12.630 | 16 | −32.23204 | −0.048 | 0.0000 |
| VASP | r2scan+rvv10 (spin) | 500 | Li1Zn2Cu1 | 12.630 | 29 | −32.29814 |  | 0.0000 |
| VASP | r2scan+rvv10 | 500 | Li1Zn2Cu1 | 12.630 | 29 | −32.29814 |  | 0.0000 |
| VASP | r2scan+rvv10 | 600 | Li1Zn2Cu1 | 12.630 | 84 | −32.28309 | −0.061 | 0.0000 |
